# Local structure and the atoms' vibrations: LuTa3SeBr22, polymorph S6

The nominal charges in LuTa3SeBr22 are Lu +3, Ta +5, Se +4 and Br -1.

Local structure and the atoms' vibrations of polymorph S6: near contacts, from the learned potential's harmonic phonons
| Pair | Contacts in the primitive cell | Mean length (Å) | Static variance (Å²) | Thermal σ² at 20 K (Å²) | At 300 K | Range of lengths (Å) | Range of σ² at 300 K |
| --- | --- | --- | --- | --- | --- | --- | --- |
| Se–Br from 2.36 Å | 2 | 2.367 | 0.0000 | 0.0017 | 0.0034 | 2.363 to 2.372 | 0.0034 to 0.0035 |
| Se–Br from 2.58 Å | 2 | 2.586 | 0.0001 | 0.0024 | 0.0071 | 2.577 to 2.595 | 0.0069 to 0.0073 |
| Se–Br from 2.80 Å | 2 | 2.813 | 0.0001 | 0.0029 | 0.0099 | 2.804 to 2.823 | 0.0094 to 0.0104 |
| Lu–Br | 6 | 2.726 | 0.0032 | 0.0020 | 0.0061 | 2.668 to 2.805 | 0.0047 to 0.0082 |
| Ta–Br from 2.40 Å | 12 | 2.434 | 0.0007 | 0.0012 | 0.0024 | 2.401 to 2.467 | 0.0022 to 0.0028 |
| Ta–Br from 2.69 Å | 6 | 2.706 | 0.0002 | 0.0020 | 0.0068 | 2.685 to 2.721 | 0.0064 to 0.0070 |

The atoms' vibrations in S6, where β is the reduced partition function ratio for a nominal isotope one unit heavier than the element's mean mass
| Element | Kinetic energy at 300 K (meV) | Mean force constant (N/m) | 1000 ln β per mass unit at 300 K | At 600 K |
| --- | --- | --- | --- | --- |
| Se | 41.61 | 181 | 1.37 | 0.35 |
| Br | 40.10 | 85 | 0.63 | 0.16 |
| Lu | 39.85 | 151 | 0.24 | 0.06 |
| Ta | 40.73 | 286 | 0.41 | 0.11 |

Limits and warnings
The motion is harmonic, so the peaks are symmetric. These values have no error bar of their own.
With the force constants interpolated between the supercell's own wave vectors, S6 has imaginary modes down to 0.15i THz, which are left out of any sum that meets them. At q = (0, 1/8, −1/8) in the conventional cell's reciprocal axes, interpolation gives 0.15i THz, and a supercell that holds that wave vector gives 0.18 THz. So that mode is an artefact of the interpolation.
No separate long-range electric term is added to the phonons, so the splitting of longitudinal from transverse optical modes is missing at Γ and rough near it.

Wall time and hardware
The phonons, the pair distributions and the neutron spectra together, in the learned potential, for S6 (27 atoms in the cell): 23 s on one H100 and 20 CPU cores, both shared with up to five other calculations.
